# Phonons of Li2O in DFT: Li4MgN2O8

Calculated with VASP (r²SCAN+rVV10) and phonopy.

## The displacements

| Run | Atom | Displacement (Å) | Energy above the undisplaced cell (meV) | Restoring force over displacement (eV/Å²) | Electronic steps |
| --- | --- | --- | --- | --- | --- |
| 1 | Li 1 | 0.0000 0.0141 0.0141 | 1.48 | 6.643 | 13 |
| 2 | O 55 | 0.0000 0.0141 0.0141 | 1.95 | 9.683 | 13 |
| 3 | Li 1 | 0.0000 −0.0141 −0.0141 | 1.49 | 6.031 | 11 |
| 4 | O 55 | 0.0000 −0.0141 −0.0141 | 1.90 | 9.575 | 13 |

## The run that the report quotes

```
DAV:   7    -0.536921711595E+03   -0.52319E-04   -0.15898E-04   620   0.385E-02    0.108E-02
DAV:   8    -0.536921645203E+03    0.66393E-04   -0.67632E-06   440   0.130E-02    0.798E-03
DAV:   9    -0.536921658145E+03   -0.12942E-04   -0.24478E-06   316   0.706E-03    0.371E-03
DAV:  10    -0.536921662297E+03   -0.41518E-05   -0.10469E-06   328   0.576E-03    0.278E-03
DAV:  11    -0.536921666549E+03   -0.42518E-05   -0.41600E-07   300   0.370E-03    0.211E-03
DAV:  12    -0.536921675318E+03   -0.87691E-05   -0.38611E-07   320   0.243E-03    0.197E-03
DAV:  13    -0.536921675797E+03   -0.47864E-06   -0.17174E-07   308   0.230E-03
   1 F= -.53692168E+03 E0= -.53692168E+03  d E =-.328347E-24
```

```
  FREE ENERGIE OF THE ION-ELECTRON SYSTEM (eV)
  ---------------------------------------------------
  free  energy   TOTEN  =      -536.92167580 eV

  energy  without entropy=     -536.92167580  energy(sigma->0) =     -536.92167580
 POSITION                                       TOTAL-FORCE (eV/Angst)
 -----------------------------------------------------------------------------------
      1.14316      1.14316      1.14316         0.001547      0.013942      0.013942
      1.14316      3.42948      3.42948         0.002974      0.015347      0.015347
      1.14316      5.71580      5.71580         0.002818     -0.005194     -0.005194
      3.42948      1.14316      3.42948         0.000573      0.017866      0.013756
      3.42948      3.42948      5.71580        -0.001648      0.001034     -0.008201
      3.42948      5.71580      8.00212        -0.000420     -0.006056      0.000563
      5.71580      1.14316      5.71580        -0.001236      0.004091     -0.006288
      5.71580      3.42948      8.00212         0.000038      0.002203      0.000602
      5.71580      5.71580     10.28844         0.002197     -0.000683     -0.000085
      3.42948      3.42948      1.14316         0.000573      0.013756      0.017866
      3.42948      5.71580      3.42948        -0.001648     -0.008201      0.001034
      3.42948      8.00212      5.71580        -0.000420      0.000563     -0.006056
      5.71580      3.42948      3.42948        -0.003656      0.000028      0.000028
      5.71580      5.71580      5.71580        -0.000992     -0.004410     -0.004410
      5.71580      8.00212      8.00212         0.002509      0.004031      0.004031
      8.00212      3.42948      5.71580        -0.000935      0.001201     -0.004440
      8.00212      5.71580      8.00212         0.001493     -0.003540      0.004106
      8.00212      8.00212     10.28844        -0.000742      0.001729      0.000206
      5.71580      5.71580      1.14316        -0.001236     -0.006288      0.004091
      5.71580      8.00212      3.42948         0.000038      0.000602      0.002203
      5.71580     10.28844      5.71580         0.002197     -0.000085     -0.000683
      8.00212      5.71580      3.42948        -0.000935     -0.004440      0.001201
      8.00212      8.00212      5.71580         0.001493      0.004106     -0.003540
      8.00212     10.28844      8.00212        -0.000742      0.000206      0.001729
     10.28844      5.71580      5.71580        -0.001440     -0.001742     -0.001742
     10.28844      8.00212      8.00212        -0.002209      0.001587      0.001587
     10.28844     10.28844     10.28844        -0.002730     -0.000115     -0.000115
      3.42948      3.42948      3.42948        -0.002974      0.015347      0.015347
      3.42948      5.71580      5.71580        -0.002818     -0.005194     -0.005194
      3.42948      8.00212      8.00212        -0.001547      0.013942      0.013942
      5.71580      3.42948      5.71580        -0.002197     -0.000085     -0.000683
      5.71580      5.71580      8.00212         0.001236     -0.006288      0.004091
      5.71580      8.00212     10.28844        -0.000038      0.000602      0.002203
      8.00212      3.42948      8.00212        -0.000573      0.013756      0.017866
      8.00212      5.71580     10.28844         0.001648     -0.008201      0.001034
      8.00212      8.00212     12.57475         0.000420      0.000563     -0.006056
      5.71580      5.71580      3.42948        -0.002197     -0.000683     -0.000085
      5.71580      8.00212      5.71580         0.001236      0.004091     -0.006288
      5.71580     10.28844      8.00212        -0.000038      0.002203      0.000602
      8.00212      5.71580      5.71580         0.001440     -0.001742     -0.001742
      8.00212      8.00212      8.00212         0.002209      0.001587      0.001587
      8.00212     10.28844     10.28844         0.002730     -0.000115     -0.000115
     10.28844      5.71580      8.00212        -0.001493     -0.003540      0.004106
     10.28844      8.00212     10.28844         0.000742      0.001729      0.000206
     10.28844     10.28844     12.57475         0.000935      0.001201     -0.004440
      8.00212      8.00212      3.42948        -0.000573      0.017866      0.013756
      8.00212     10.28844      5.71580         0.001648      0.001034     -0.008201
      8.00212     12.57475      8.00212         0.000420     -0.006056      0.000563
     10.28844      8.00212      5.71580        -0.001493      0.004106     -0.003540
     10.28844     10.28844      8.00212         0.000742      0.000206      0.001729
     10.28844     12.57475     10.28844         0.000935     -0.004440      0.001201
     12.57475      8.00212      8.00212        -0.002509      0.004031      0.004031
     12.57475     10.28844     10.28844         0.003656      0.000028      0.000028
     12.57475     12.57475     12.57475         0.000992     -0.004410     -0.004410
      2.28632      2.30046      2.30046        -0.000000     -0.136933     -0.136933
      2.28632      4.57264      4.57264        -0.000000      0.020419      0.020419
      2.28632      6.85896      6.85896        -0.000000      0.019283      0.019283
      4.57264      2.28632      4.57264         0.012631     -0.004201      0.006758
      4.57264      4.57264      6.85896        -0.000842      0.002443      0.002202
      4.57264      6.85896      9.14528        -0.013070      0.007306     -0.004832
      6.85896      2.28632      6.85896         0.013070     -0.004832      0.007306
      6.85896      4.57264      9.14528        -0.012631      0.006758     -0.004201
      6.85896      6.85896     11.43160         0.000842      0.002202      0.002443
      4.57264      4.57264      2.28632         0.012631      0.006758     -0.004201
      4.57264      6.85896      4.57264        -0.000842      0.002202      0.002443
      4.57264      9.14528      6.85896        -0.013070     -0.004832      0.007306
      6.85896      4.57264      4.57264         0.001446     -0.000100     -0.000100
      6.85896      6.85896      6.85896        -0.002966      0.000330      0.000330
      6.85896      9.14528      9.14528        -0.000426     -0.000371     -0.000371
      9.14528      4.57264      6.85896        -0.000000     -0.006745     -0.004897
      9.14528      6.85896      9.14528        -0.000000      0.003332      0.000893
      9.14528      9.14528     11.43160        -0.000000     -0.001638      0.004143
      6.85896      6.85896      2.28632         0.013070      0.007306     -0.004832
      6.85896      9.14528      4.57264        -0.012631     -0.004201      0.006758
      6.85896     11.43160      6.85896         0.000842      0.002443      0.002202
      9.14528      6.85896      4.57264        -0.000000     -0.004897     -0.006745
      9.14528      9.14528      6.85896        -0.000000      0.000893      0.003332
      9.14528     11.43160      9.14528        -0.000000      0.004143     -0.001638
     11.43160      6.85896      6.85896         0.002966      0.000330      0.000330
     11.43160      9.14528      9.14528         0.000426     -0.000371     -0.000371
     11.43160     11.43160     11.43160        -0.001446     -0.000100     -0.000100
 -----------------------------------------------------------------------------------
    total drift:                                0.000001      0.002468      0.002468
```

## Frequencies at the wave vectors that the supercell holds, in THz

(0.333, 0.333, 0.333): 7.17 7.17 10.51 14.04 14.04 15.42 15.42 16.60 19.91

(0.333, 0.000, 0.333): 7.24 7.24 10.61 12.45 12.52 12.52 17.76 17.76 22.36

(0.333, −0.333, −0.333): 8.05 10.42 11.26 12.05 12.94 13.40 16.74 18.36 20.42
